# A search for the first reaction for S1: PoPtO3

Its self-consistent runs, the preliminary ones and those for corrections included. Energies and band edges depend on the cutoff and k-points, and different programs and functionals share no zero. More runs aren't shown, and the results use them
| Program | Functional | Cutoff (eV) | Cell | Å³/atom | k-points | Energy (eV) | Pressure (GPa) | Largest force (eV/Å) |
| --- | --- | --- | --- | --- | --- | --- | --- | --- |
| VASP | r2scan+rvv10 (spin) | 500 | Pt6O8 | 12.548 | 6 | −360.60448 |  | 0.0000 |
| VASP | r2scan+rvv10 (spin) | 600 | Pt6O8 | 12.405 | 8 | −360.89674 | 0.152 | 0.0000 |
| VASP | r2scan+rvv10 (spin) | 600 | Pt6O8 | 12.405 | 8 | −360.89674 | 0.155 | 0.0000 |
| VASP | r2scan+rvv10 (spin) | 500 | Pt6O8 | 12.405 | 10 | −360.72692 |  | 0.0000 |
| VASP | r2scan+rvv10 | 500 | Pt6O8 | 12.405 | 10 | −360.72693 |  | 0.0000 |
| VASP | r2scan+rvv10 (spin) | 500 | Pt6O8 | 12.405 | 19 | −360.72693 |  | 0.0001 |
| VASP | r2scan+rvv10 (spin) | 500 | Pt6O8 | 12.405 | 18 | −360.72683 |  | 0.0005 |
| VASP | r2scan+rvv10 | 600 | Pt6O8 | 12.405 | 19 | −360.83041 | 0.403 | 0.0000 |
| VASP | r2scan+rvv10 | 600 | C1O2 | 650.000 | 1 | −25.19197 | −0.000 | 0.0070 |
| VASP | r2scan+rvv10 | 600 | C1O2 | 650.000 | 1 | −25.19196 | −0.000 | 0.0071 |
| VASP | r2scan+rvv10 (spin) | 500 | C4O8 | 17.268 | 4 | −101.83379 |  | 0.3835 |
| VASP | r2scan+rvv10 | 600 | C4O8 | 13.412 | 4 | −102.13509 | −0.075 | 0.0238 |
| VASP | r2scan+rvv10 | 600 | C4O8 | 13.446 | 4 | −102.13466 | −0.008 | 0.0006 |
| VASP | r2scan+rvv10 | 600 | C4O8 | 13.446 | 15 | −102.13500 | −0.185 | 0.0004 |
| VASP | r2scan+rvv10 (spin) | 500 | C4O8 | 14.733 | 6 | −102.00402 |  | 0.3249 |
| VASP | r2scan+rvv10 | 600 | C4O8 | 13.441 | 4 | −102.13432 | −0.038 | 0.0099 |
| VASP | r2scan+rvv10 | 600 | C4O8 | 13.441 | 15 | −102.13514 | −0.208 | 0.0097 |
| VASP | r2scan+rvv10 (spin) | 500 | C2O4 | 14.759 | 18 | −50.96311 |  | 0.3321 |
| VASP | r2scan+rvv10 | 600 | C2O4 | 13.429 | 15 | −51.01568 | −0.078 | 0.0307 |
| VASP | r2scan+rvv10 | 600 | C2O4 | 13.429 | 60 | −51.01582 | −0.233 | 0.0301 |
